# Band alignment by G₀W₀ for MoF6: HfMo3F22

Its self-consistent runs, the preliminary ones and those for corrections included. Energies and band edges depend on the cutoff and k-points, and different programs and functionals share no zero. A gap that is reported also takes in k-points off these meshes
| Program | Functional | Cutoff (eV) | Cell | Å³/atom | k-points | Energy (eV) | Band edges on its mesh (eV) | Pressure (GPa) | Largest force (eV/Å) |
| --- | --- | --- | --- | --- | --- | --- | --- | --- | --- |
| Our DFT code | r2scan+rvv10 | 500 | Mo1F6 | 13.343 | 19 | −9823.86515 | −0.4040 4.1533 | −0.229 | 0.0395 |
| Our DFT code | r2scan+rvv10 | 500 | Mo1F6 | 13.343 | 74 | −9823.86512 | −0.4047 4.1533 | −0.228 | 0.0395 |
| Our DFT code | r2scan+rvv10 | 500 | Mo1F6 | 13.343 | 19 | −9823.86515 | −0.4040 4.1533 |  |  |
| Our DFT code | r2scan+rvv10 | 500 | F24Mo4 | 22.377 | 4 | −39295.17973 | −4.7249 −0.1470 | 0.043 | 0.0036 |
| Our DFT code | r2scan+rvv10 | 500 | F24Mo4 | 22.377 | 5 | −39295.17702 | −4.7183 −0.1354 | 0.045 | 0.0034 |
| Our DFT code | r2scan+rvv10 | 500 | Mo1F6 | 13.343 | 76 | −9823.86514 | −0.4032 4.1533 | −0.229 | 0.0396 |
| Our DFT code | r2scan+rvv10 | 500 | F24Mo4 | 24.588 | 10 | −39295.09970 | −5.2599 −0.6758 | 0.010 | 0.0230 |
| Our DFT code | r2scan+rvv10 | 500 | F24Mo4 | 24.588 | 11 | −39295.09747 | −5.2607 −0.6711 | 0.011 | 0.0230 |
| Our DFT code | r2scan+rvv10 | 500 | Mo1F6 | 13.343 | 62 | −9823.86515 | −0.4052 4.1467 | −0.229 | 0.0396 |
| Our DFT code | r2scan+rvv10 | 500 | F24Mo4 | 26.639 | 10 | −39295.03122 | −5.7087 −1.1236 | 0.015 | 0.0176 |
| Our DFT code | r2scan+rvv10 | 500 | F24Mo4 | 26.639 | 11 | −39295.02896 | −5.7068 −1.1133 | 0.016 | 0.0180 |
| Our DFT code | r2scan+rvv10 | 500 | Mo1F6 | 13.343 | 71 | −9823.86513 | −0.4065 4.1533 | −0.229 | 0.0395 |
| Our DFT code | r2scan+rvv10 | 500 | F42Mo7 | 31.920 | 6 | −68766.10258 | −6.5949 −2.0004 | −0.004 | 0.0054 |
| Our DFT code | r2scan+rvv10 | 500 | F42Mo7 | 31.920 | 6 | −68766.09959 | −6.5981 −1.9916 | −0.003 | 0.0054 |
| Our DFT code | r2scan+rvv10 | 500 | Mo1F6 | 13.343 | 76 | −9823.86510 | −0.4049 4.1467 | −0.228 | 0.0395 |
| Our DFT code | r2scan+rvv10 | 500 | F36Mo6 | 19.366 | 4 | −58942.90951 | −3.7331 0.8292 | −0.019 | 0.0403 |
| Our DFT code | r2scan+rvv10 | 500 | F36Mo6 | 19.366 | 5 | −58942.90622 | −3.7274 0.8396 | −0.018 | 0.0403 |
| Our DFT code | r2scan+rvv10 | 500 | Mo1F6 | 13.343 | 18 | −9823.86514 | −0.4052 4.1533 | −0.229 | 0.0395 |
| VASP | r2scan+rvv10 | 600 | Mo1F6 | 13.343 | 19 | −62.44873 |  | −0.113 | 0.0151 |

Further known sources of error: the limited number of empty bands.
